# Molecular dynamics: survival, melting and thermal motion: MnSnOF6, polymorph S5

The nominal charges in MnSnOF6 are Mn +4, Sn +4, O -2 and F -1.

Heating polymorph S5 at 20 K/ps and zero pressure in the learned potential (288 atoms, classical nuclei, and no surface, so a crystal superheats); ± is the standard error over runs, or half the step between readings if larger
run   mean order stays under 0.25 (K)  all atoms flow (K)  run ended (K)
1     1760                             1760                1920, flowing
2     1680                             1680                1880, flowing
3     1800                             1840                2000, flowing
mean  1747 ± 35                        1760 ± 46

The melt less the crystal, both at 1240 K; ± is from five blocks of 8 ps in all, doubled for their correlation, and leaves out slower swings of the melt, which may not have settled in so short a run
enthalpy, the heat of melting (meV/atom)  106 ± 10
change of volume (Å³/atom)                4.66 ± 0.08

A slab of the crystal beside its melt, which began as a third of the box, 40 ps at each temperature after 4 ps of settling; the rise is between the run's first and last 6 ps, so it misses what melted sooner and can be small where the slab has gone; ± is from the enthalpy's scatter, allowing for its correlation; only growth shows that a run is below the melting point, since a slab can stand this long above it
T (K)  enthalpy's rise (% of the heat of melting)  slab's atoms still in place, steadiest element (%)  melt on the lattice (%)
990    -16 ± 4                                     100                                                 4 to 8
1110   -7 ± 5                                      100                                                 4 to 9
1230   -8 ± 5                                      100                                                 5 to 9
1360   14 ± 5                                      6                                                   6 to 3
1480   16 ± 6                                      44                                                  4 to 5
1600   37 ± 6                                      2                                                   6 to 3

Fixed temperatures, 50 ps each; ± is from five blocks; the enthalpy is from the crystal at rest; order is 1 at rest, and falls to 0 in a liquid but also where whole layers slide or groups turn; moves are over the last 40 ps, after settling; relaxed is the last frame at 0 K against the start
T set (K)  found (K)  enthalpy (meV/atom)  V (Å³/atom)     mean order  elements' order  atoms beyond 2 Å, 6 Å (%)  relaxed (meV/atom)
300        297        77.8 ± 0.6           14.928 ± 0.006  0.95        0.85 to 0.99     0, 0                       0.0
550        542        141.3 ± 0.8          14.996 ± 0.013  0.89        0.84 to 0.97     0, 0                       1.0
775        775        201.7 ± 2.0          15.063 ± 0.010  0.85        0.82 to 0.96     0, 0                       -0.1
1000       993        259.2 ± 1.5          15.121 ± 0.020  0.79        0.74 to 0.94     0, 0                       0.8
1250       1242       327.9 ± 4.8          15.282 ± 0.038  0.74        0.68 to 0.93     3, 0                       1.2

Straight lines through the runs set at 300, 550, 775, 1000 and 1250 K, against the temperatures found
volume expansion (10⁻⁶/K)  24 ± 3
heat capacity (k/atom)     3.06 ± 0.05

Motion with no defects put in: the thermal factor B at 300 K, which is 8π² times an atom's variance along one direction, among those that kept to one site; and the moves from start to end of 40 ps at 1250 K; D is an upper limit where under two atoms went 6 Å
element  B (Å²)                  atoms in B  atoms beyond 2 Å  beyond 6 Å  D (cm²/s)
O        under four kept a site  0           2 of 32           0           not resolved
F        1.71 ± 0.04             192         8 of 192          0           not resolved
Mn       0.61 ± 0.02             32          0 of 32           0           not resolved
Sn       0.50 ± 0.02             32          0 of 32           0           not resolved

Configurations for which the potential warned that its answers are less reliable, which the errors here leave out
in                        share (%)
the runs beside the melt  32

Wall time and hardware
Molecular dynamics (heating, beside the melt, fixed temperatures) in the learned potential, 288 to 864 atoms, 420784 configurations: 1423 s on one NVIDIA H100 shared with up to 1 other run
